# A search for the first reaction for F1-1: K6CaPbSe4O12F2

Its self-consistent runs, the preliminary ones and those for corrections included. Energies and band edges depend on the cutoff and k-points, and different programs and functionals share no zero
| Program | Functional | Cutoff (eV) | Cell | Å³/atom | k-points | Energy (eV) | Pressure (GPa) | Largest force (eV/Å) |
| --- | --- | --- | --- | --- | --- | --- | --- | --- |
| VASP | r2scan+rvv10 (spin) | 500 | Ca1F2 | 13.533 | 10 | −30.16720 |  | 0.0000 |
| VASP | r2scan+rvv10 | 600 | Ca1F2 | 13.219 | 8 | −30.17697 | 0.034 | 0.0000 |
| VASP | r2scan+rvv10 | 600 | Ca1F2 | 13.219 | 29 | −30.17707 | 0.015 | 0.0000 |
| VASP | r2scan+rvv10 (spin) | 500 | K4Se2O6 | 18.960 | 8 | −115.28566 |  | 0.1335 |
| VASP | r2scan+rvv10 | 600 | K4Se2O6 | 18.366 | 6 | −115.31293 | −0.014 | 0.0035 |
| VASP | r2scan+rvv10 | 600 | K4Se2O6 | 18.366 | 23 | −115.31324 | 0.005 | 0.0033 |
| VASP | r2scan+rvv10 (spin) | 500 | Pb2Se2O6 | 15.970 | 14 | −185.67066 |  | 0.1150 |
| VASP | r2scan+rvv10 | 600 | Pb2Se2O6 | 15.567 | 11 | −185.69575 | 0.042 | 0.0100 |
| VASP | r2scan+rvv10 | 600 | Pb2Se2O6 | 15.567 | 48 | −185.69539 | 0.017 | 0.0103 |
| VASP | r2scan+rvv10 (spin) | 500 | Mg4O8 | 9.434 | 8 | −85.56784 |  | 0.1088 |
| VASP | r2scan+rvv10 | 600 | Mg4O8 | 9.289 | 6 | −85.58660 | 0.085 | 0.0065 |
| VASP | r2scan+rvv10 | 600 | Mg4O8 | 9.289 | 22 | −85.58614 | 0.089 | 0.0067 |
| VASP | r2scan+rvv10 (spin) | 500 | Mg1O1 | 9.263 | 16 | −15.89598 |  | 0.0000 |
| VASP | r2scan+rvv10 | 600 | Mg1O1 | 9.173 | 16 | −15.89379 | 0.041 | 0.0000 |
| VASP | r2scan+rvv10 | 600 | Mg1O1 | 9.173 | 47 | −15.89402 | 0.042 | 0.0000 |
| VASP | r2scan+rvv10 (spin) | 500 | Mg12O12 | 9.341 | 7 | −189.66485 |  | 0.0317 |
| VASP | r2scan+rvv10 | 600 | Mg12O12 | 9.227 | 6 | −189.64492 | 0.024 | 0.0032 |
| VASP | r2scan+rvv10 | 600 | Mg12O12 | 9.227 | 14 | −189.64770 | 0.016 | 0.0028 |
| VASP | r2scan+rvv10 (spin) | 500 | Mg8O8 | 9.372 | 8 | −126.07959 |  | 0.0653 |
| VASP | r2scan+rvv10 | 600 | Mg8O8 | 9.251 | 8 | −126.07333 | 0.035 | 0.0068 |
| VASP | r2scan+rvv10 | 600 | Mg8O8 | 9.251 | 21 | −126.07379 | 0.041 | 0.0067 |
| VASP | r2scan+rvv10 (spin) | 500 | Pb2O2 | 21.230 | 15 | −127.69111 |  | 0.1246 |
| VASP | r2scan+rvv10 | 600 | Pb2O2 | 19.862 | 9 | −127.71699 | 0.053 | 0.0000 |
| VASP | r2scan+rvv10 | 600 | Pb2O2 | 19.862 | 39 | −127.71954 | 0.024 | 0.0107 |
| VASP | r2scan+rvv10 (spin) | 500 | Ca1Mg3O4 | 10.606 | 8 | −70.43534 |  | 0.0000 |
| VASP | r2scan+rvv10 | 600 | Ca1Mg3O4 | 10.524 | 6 | −70.43727 | 0.047 | 0.0000 |
| VASP | r2scan+rvv10 | 600 | Ca1Mg3O4 | 10.524 | 19 | −70.43947 | 0.046 | 0.0000 |
| VASP | r2scan+rvv10 (spin) | 500 | K1Mg1F3 | 12.656 | 10 | −38.78097 |  | 0.0000 |
| VASP | r2scan+rvv10 | 600 | K1Mg1F3 | 12.374 | 8 | −38.78333 | −0.049 | 0.0000 |
| VASP | r2scan+rvv10 | 600 | K1Mg1F3 | 12.374 | 28 | −38.78333 | −0.046 | 0.0000 |
| VASP | r2scan+rvv10 (spin) | 500 | K2Ca1Se2O6 | 16.589 | 5 | −111.32068 |  | 0.1842 |
| VASP | r2scan+rvv10 | 600 | K2Ca1Se2O6 | 16.227 | 5 | −111.33976 | 0.027 | 0.0061 |
| VASP | r2scan+rvv10 | 600 | K2Ca1Se2O6 | 16.227 | 20 | −111.33979 | 0.014 | 0.0060 |
| VASP | r2scan+rvv10 (spin) | 500 | K2Mg1O6Se2 | 14.851 | 7 | −102.73644 |  | 0.1684 |
| VASP | r2scan+rvv10 | 600 | K2Mg1O6Se2 | 14.567 | 5 | −102.74529 | 0.007 | 0.0065 |
| VASP | r2scan+rvv10 | 600 | K2Mg1O6Se2 | 14.567 | 28 | −102.74535 | −0.006 | 0.0066 |
| VASP | r2scan+rvv10 (spin) | 500 | K4Mg4Se6O18 | 14.362 | 4 | −294.93819 |  | 0.2454 |
| VASP | r2scan+rvv10 | 600 | K4Mg4Se6O18 | 14.053 | 3 | −294.95469 | 0.047 | 0.0263 |
| VASP | r2scan+rvv10 | 600 | K4Mg4Se6O18 | 14.053 | 14 | −294.96512 | 0.036 | 0.0287 |
